# Thermodynamic integration for Ge: MgGa2Ge20

Its self-consistent runs, the preliminary ones and those for corrections included. Energies and band edges depend on the cutoff and k-points, and different programs and functionals share no zero
| Program | Functional | Cutoff (eV) | Cell | Å³/atom | k-points | Energy (eV) | Pressure (GPa) | Largest force (eV/Å) |
| --- | --- | --- | --- | --- | --- | --- | --- | --- |
| VASP | r2scan+rvv10 | 600 | Ge2 | 22.605 | 22 | −26.89737 | 0.073 | 0.0000 |
| VASP | r2scan+rvv10 | 600 | Ge16 | 21.428 | 14 | −212.62686 | 5.756 | 3.9870 |
| VASP | r2scan+rvv10 | 600 | Ge24 | 22.283 | 10 | −321.92088 | 1.715 | 1.1382 |
| VASP | r2scan+rvv10 | 600 | Ge24 | 22.440 | 10 | −319.04702 | 1.171 | 3.1327 |
| VASP | r2scan+rvv10 | 600 | Ge24 | 22.465 | 10 | −320.71592 | 1.072 | 2.6020 |
| VASP | r2scan+rvv10 | 600 | Ge16 | 22.433 | 14 | −213.28698 | 0.630 | 2.8116 |
| VASP | r2scan+rvv10 | 600 | Ge24 | 23.209 | 10 | −320.86574 | −2.073 | 1.9745 |
| VASP | r2scan+rvv10 | 600 | Ge24 | 23.210 | 10 | −320.45731 | −1.126 | 2.5241 |
| VASP | r2scan+rvv10 | 600 | Ge24 | 22.784 | 10 | −321.32942 | 0.653 | 1.6300 |
| VASP | r2scan+rvv10 | 600 | Ge16 | 25.192 | 14 | −212.82120 | −5.098 | 1.9316 |
| VASP | r2scan+rvv10 | 600 | Ge24 | 23.405 | 10 | −321.52686 | −1.274 | 1.5606 |
| VASP | r2scan+rvv10 | 600 | Ge24 | 22.926 | 10 | −321.78251 | −1.531 | 0.8306 |
| VASP | r2scan+rvv10 | 600 | Ge24 | 22.503 | 10 | −321.43278 | 0.017 | 1.5959 |
| VASP | r2scan+rvv10 | 600 | Ge16 | 22.496 | 14 | −214.37311 | 4.823 | 1.2913 |
| VASP | r2scan+rvv10 | 600 | Ge24 | 22.725 | 10 | −319.29661 | −0.396 | 3.1087 |
| VASP | r2scan+rvv10 | 600 | Ge24 | 23.771 | 10 | −320.93645 | −2.396 | 1.9817 |
| VASP | r2scan+rvv10 | 600 | Ge24 | 23.811 | 10 | −319.31861 | −3.627 | 2.6456 |
| VASP | r2scan+rvv10 | 600 | Ge16 | 23.108 | 14 | −212.76688 | −0.753 | 2.7557 |
| VASP | r2scan+rvv10 | 600 | Ge24 | 24.587 | 10 | −319.75151 | −5.515 | 2.3475 |
